# Phonons of F1-4 in DFT: Cs5NaSb2O8

Calculated with VASP (r²SCAN+rVV10) and phonopy.

## The displacements

| Run | Atom | Displacement (Å) | Energy above the undisplaced cell (meV) | Restoring force over displacement (eV/Å²) | Electronic steps |
| --- | --- | --- | --- | --- | --- |
| 1 | O 1 | −0.0141 −0.0142 −0.0000 | 0.30 | 2.077 | 12 |
| 2 | O 1 | −0.0141 0.0141 0.0000 | 2.97 | 14.039 | 22 |
| 3 | O 1 | 0.0001 −0.0135 −0.0147 | 0.77 | 3.724 | 12 |
| 4 | O 5 | −0.0141 −0.0142 −0.0000 | 3.24 | 15.131 | 15 |
| 5 | O 5 | −0.0141 0.0141 0.0000 | 0.33 | 2.042 | 15 |
| 6 | O 5 | 0.0001 −0.0135 −0.0147 | 0.54 | 3.201 | 13 |
| 7 | O 9 | −0.0141 −0.0142 −0.0000 | 0.48 | 2.373 | 20 |
| 8 | O 9 | −0.0141 0.0141 0.0000 | 2.12 | 10.720 | 12 |
| 9 | O 9 | 0.0001 −0.0135 −0.0147 | 4.38 | 22.884 | 13 |
| 10 | O 11 | −0.0141 −0.0142 −0.0000 | 3.36 | 19.577 | 12 |
| 11 | O 11 | −0.0141 0.0141 0.0000 | 2.52 | 10.850 | 15 |
| 12 | O 11 | 0.0001 −0.0135 −0.0147 | 2.68 | 15.540 | 13 |
| 13 | O 13 | −0.0141 −0.0142 −0.0000 | 1.90 | 9.807 | 12 |
| 14 | O 13 | −0.0141 0.0141 0.0000 | 0.51 | 2.480 | 13 |
| 15 | O 13 | 0.0001 −0.0135 −0.0147 | 4.54 | 21.106 | 13 |
| 16 | O 15 | −0.0141 −0.0142 −0.0000 | 2.51 | 10.830 | 13 |
| 17 | O 15 | −0.0141 0.0141 0.0000 | 3.34 | 19.701 | 16 |
| 18 | O 15 | 0.0001 −0.0135 −0.0147 | 3.48 | 15.109 | 11 |
| 19 | O 25 | −0.0141 −0.0142 −0.0000 | 4.13 | 18.221 | 12 |
| 20 | O 25 | −0.0141 0.0141 0.0000 | 2.68 | 11.100 | 11 |
| 21 | O 25 | 0.0001 −0.0135 −0.0147 | 0.62 | 3.073 | 12 |
| 22 | O 29 | −0.0141 −0.0142 −0.0000 | 2.68 | 10.899 | 12 |
| 23 | O 29 | −0.0141 0.0141 0.0000 | 4.20 | 18.274 | 13 |
| 24 | O 29 | 0.0001 −0.0135 −0.0147 | 0.55 | 2.878 | 12 |
| 25 | Na 33 | −0.0141 −0.0142 −0.0000 | 1.09 | 4.252 | 12 |
| 26 | Na 33 | −0.0141 0.0141 0.0000 | 1.19 | 5.591 | 16 |
| 27 | Na 33 | 0.0001 −0.0135 −0.0147 | 0.81 | 3.169 | 11 |
| 28 | Sb 37 | −0.0141 −0.0142 −0.0000 | 8.49 | 42.144 | 12 |
| 29 | Sb 37 | −0.0141 0.0141 0.0000 | 8.17 | 41.056 | 15 |
| 30 | Sb 37 | 0.0001 −0.0135 −0.0147 | 8.11 | 40.653 | 16 |
| 31 | Sb 41 | −0.0141 −0.0142 −0.0000 | 8.13 | 40.985 | 15 |
| 32 | Sb 41 | −0.0141 0.0141 0.0000 | 8.39 | 42.365 | 12 |
| 33 | Sb 41 | 0.0001 −0.0135 −0.0147 | 8.41 | 41.721 | 14 |
| 34 | Cs 45 | −0.0141 −0.0142 −0.0000 | 0.49 | 2.388 | 14 |
| 35 | Cs 45 | −0.0141 0.0141 0.0000 | 0.47 | 2.358 | 12 |
| 36 | Cs 45 | 0.0001 −0.0135 −0.0147 | 0.54 | 2.602 | 13 |
| 37 | Cs 49 | −0.0141 −0.0142 −0.0000 | 0.45 | 2.414 | 15 |
| 38 | Cs 49 | −0.0141 0.0141 0.0000 | 0.46 | 2.374 | 14 |
| 39 | Cs 49 | 0.0001 −0.0135 −0.0147 | 0.39 | 2.273 | 14 |
| 40 | Cs 53 | −0.0141 −0.0142 −0.0000 | 0.47 | 2.424 | 12 |
| 41 | Cs 53 | −0.0141 0.0141 0.0000 | 0.48 | 2.552 | 14 |
| 42 | Cs 53 | 0.0001 −0.0135 −0.0147 | 0.50 | 2.332 | 15 |
| 43 | Cs 57 | −0.0141 −0.0142 −0.0000 | 0.51 | 2.369 | 14 |
| 44 | Cs 57 | −0.0141 0.0141 0.0000 | 0.49 | 2.373 | 11 |
| 45 | Cs 57 | 0.0001 −0.0135 −0.0147 | 0.65 | 3.212 | 12 |
| 46 | Cs 59 | −0.0141 −0.0142 −0.0000 | 0.35 | 1.546 | 11 |
| 47 | Cs 59 | −0.0141 0.0141 0.0000 | 0.31 | 1.524 | 15 |
| 48 | Cs 59 | 0.0001 −0.0135 −0.0147 | 0.36 | 1.683 | 16 |
| 49 | O 1 | 0.0141 0.0142 0.0000 | 0.55 | 2.115 | 13 |
| 50 | O 1 | 0.0141 −0.0141 −0.0000 | 2.73 | 14.364 | 13 |
| 51 | O 1 | −0.0001 0.0135 0.0147 | 0.69 | 3.565 | 15 |
| 52 | O 5 | 0.0141 0.0142 0.0000 | 2.89 | 15.582 | 12 |
| 53 | O 5 | 0.0141 −0.0141 −0.0000 | 0.51 | 2.052 | 13 |
| 54 | O 5 | −0.0001 0.0135 0.0147 | 0.77 | 3.315 | 13 |
| 55 | O 9 | 0.0141 0.0142 0.0000 | 0.46 | 2.359 | 15 |
| 56 | O 9 | 0.0141 −0.0141 −0.0000 | 2.15 | 10.591 | 12 |
| 57 | O 9 | −0.0001 0.0135 0.0147 | 4.46 | 21.315 | 11 |
| 58 | O 11 | 0.0141 0.0142 0.0000 | 4.23 | 18.425 | 14 |
| 59 | O 11 | 0.0141 −0.0141 −0.0000 | 1.89 | 11.140 | 13 |
| 60 | O 11 | −0.0001 0.0135 0.0147 | 3.37 | 14.734 | 13 |
| 61 | O 13 | 0.0141 0.0142 0.0000 | 1.97 | 9.599 | 12 |
| 62 | O 13 | 0.0141 −0.0141 −0.0000 | 0.49 | 2.481 | 13 |
| 63 | O 13 | −0.0001 0.0135 0.0147 | 4.21 | 22.659 | 15 |
| 64 | O 15 | 0.0141 0.0142 0.0000 | 1.85 | 11.014 | 14 |
| 65 | O 15 | 0.0141 −0.0141 −0.0000 | 4.28 | 18.448 | 14 |
| 66 | O 15 | −0.0001 0.0135 0.0147 | 2.74 | 16.003 | 15 |
| 67 | O 25 | 0.0141 0.0142 0.0000 | 3.41 | 19.409 | 12 |
| 68 | O 25 | 0.0141 −0.0141 −0.0000 | 1.78 | 11.245 | 15 |
| 69 | O 25 | −0.0001 0.0135 0.0147 | 0.60 | 2.984 | 13 |
| 70 | O 29 | 0.0141 0.0142 0.0000 | 1.75 | 11.253 | 16 |
| 71 | O 29 | 0.0141 −0.0141 −0.0000 | 3.37 | 19.533 | 15 |
| 72 | O 29 | −0.0001 0.0135 0.0147 | 0.62 | 2.965 | 14 |
| 73 | Na 33 | 0.0141 0.0142 0.0000 | 0.87 | 5.817 | 12 |
| 74 | Na 33 | 0.0141 −0.0141 −0.0000 | 0.87 | 4.461 | 12 |
| 75 | Na 33 | −0.0001 0.0135 0.0147 | 0.72 | 4.601 | 16 |
| 76 | Sb 37 | 0.0141 0.0142 0.0000 | 8.39 | 42.266 | 12 |
| 77 | Sb 37 | 0.0141 −0.0141 −0.0000 | 8.25 | 41.077 | 13 |
| 78 | Sb 37 | −0.0001 0.0135 0.0147 | 8.33 | 41.609 | 11 |
| 79 | Sb 41 | 0.0141 0.0142 0.0000 | 8.24 | 40.908 | 14 |
| 80 | Sb 41 | 0.0141 −0.0141 −0.0000 | 8.51 | 42.204 | 15 |
| 81 | Sb 41 | −0.0001 0.0135 0.0147 | 8.08 | 40.726 | 16 |
| 82 | Cs 45 | 0.0141 0.0142 0.0000 | 0.47 | 2.381 | 12 |
| 83 | Cs 45 | 0.0141 −0.0141 −0.0000 | 0.49 | 2.425 | 12 |
| 84 | Cs 45 | −0.0001 0.0135 0.0147 | 0.50 | 2.549 | 15 |
| 85 | Cs 49 | 0.0141 0.0142 0.0000 | 0.54 | 2.508 | 12 |
| 86 | Cs 49 | 0.0141 −0.0141 −0.0000 | 0.49 | 2.377 | 14 |
| 87 | Cs 49 | −0.0001 0.0135 0.0147 | 0.53 | 2.333 | 15 |
| 88 | Cs 53 | 0.0141 0.0142 0.0000 | 0.50 | 2.410 | 15 |
| 89 | Cs 53 | 0.0141 −0.0141 −0.0000 | 0.54 | 2.554 | 15 |
| 90 | Cs 53 | −0.0001 0.0135 0.0147 | 0.44 | 2.290 | 14 |
| 91 | Cs 57 | 0.0141 0.0142 0.0000 | 0.43 | 2.300 | 11 |
| 92 | Cs 57 | 0.0141 −0.0141 −0.0000 | 0.45 | 2.337 | 11 |
| 93 | Cs 57 | −0.0001 0.0135 0.0147 | 0.63 | 3.197 | 14 |
| 94 | Cs 59 | 0.0141 0.0142 0.0000 | 0.25 | 1.492 | 13 |
| 95 | Cs 59 | 0.0141 −0.0141 −0.0000 | 0.30 | 1.511 | 15 |
| 96 | Cs 59 | −0.0001 0.0135 0.0147 | 0.30 | 1.684 | 11 |

## The run that the report quotes

```
DAV:   8    -0.103836974310E+04    0.64624E-04   -0.20296E-04   976   0.897E-02    0.102E-01
DAV:   9    -0.103836974435E+04   -0.12481E-05   -0.17931E-04  1112   0.541E-02    0.277E-02
DAV:  10    -0.103836973326E+04    0.11087E-04   -0.20074E-05   840   0.329E-02    0.140E-02
DAV:  11    -0.103836973381E+04   -0.55059E-06   -0.41016E-05   824   0.361E-02    0.846E-03
DAV:  12    -0.103836973050E+04    0.33196E-05   -0.23219E-06   512   0.259E-02    0.410E-03
DAV:  13    -0.103836972708E+04    0.34157E-05   -0.39057E-06   544   0.206E-02    0.272E-03
DAV:  14    -0.103836972802E+04   -0.94545E-06   -0.16895E-06   512   0.183E-02
   1 F= -.10383697E+04 E0= -.10383697E+04  d E =-.190688E-23
```

```
  FREE ENERGIE OF THE ION-ELECTRON SYSTEM (eV)
  ---------------------------------------------------
  free  energy   TOTEN  =     -1038.36972802 eV

  energy  without entropy=    -1038.36972802  energy(sigma->0) =    -1038.36972802
 POSITION                                       TOTAL-FORCE (eV/Angst)
 -----------------------------------------------------------------------------------
    -11.67059     -5.74097     -1.45073        -0.000444     -0.009473      0.011940
    -11.68918      3.01592     -1.43987         0.007472     -0.011444      0.012471
     -5.73523    -11.58970     -7.90805        -0.004229      0.014049     -0.011305
     -5.75382     -2.83281     -7.89718        -0.049112      0.024463     -0.137782
    -11.71284     -2.95808     -3.28704         0.000775      0.013003     -0.015883
     -2.97215     -2.95878     -3.28762         0.010659      0.013651     -0.019514
    -14.45225     -5.61501     -6.06029        -0.008918     -0.011902      0.026149
     -5.71156     -5.61570     -6.06087        -0.008670     -0.016990      0.020618
    -11.51790     -5.79862     -7.71752         0.006417     -0.001251     -0.015749
     -2.77721     -5.79932     -7.71810         0.002441     -0.002754     -0.015773
     -6.27602     -8.83719     -9.24259        -0.006634     -0.029086      0.000977
    -15.01671     -8.83649     -9.24201        -0.048641     -0.354604     -0.060198
    -11.47566     -2.63808     -6.34679         0.001089      0.001616      0.025801
    -11.45707    -11.39497     -6.35766         0.005925      0.001274      0.026669
     -6.31594      0.35542     -4.80246        -0.007493      0.037656      0.005685
     -6.29735     -8.40146     -4.81332        -0.007431      0.030080     -0.000009
    -14.64720     -2.77447     -1.62981         0.147340     -0.169320     -0.360966
     -5.90651     -2.77516     -1.63039        -0.003788      0.004244      0.016270
     -2.40770      0.26271     -0.10591         0.004629      0.031269     -0.002524
    -11.14839      0.26341     -0.10533         0.010953      0.034127     -0.003207
     -5.96734      2.82118     -2.99026        -0.002110      0.005722     -0.015975
     -5.94875     -5.93570     -3.00112        -0.002167     -0.002574     -0.025730
    -11.12706     -0.17232     -4.53459         0.005716     -0.034394      0.001685
    -11.10846     -8.92921     -4.54546         0.009302     -0.034610      0.002787
     -8.42858    -10.97901     -9.32035         0.032340     -0.000840      0.001525
     -8.44718     -2.22212     -9.30949        -0.000588     -0.043145     -0.039897
     -8.97723     -6.35167     -0.03843        -0.039351      0.003730     -0.002900
     -8.99582      2.40522     -0.02756        -0.028829      0.004278     -0.003798
     -8.47604      2.49593     -4.75163         0.036584      0.003133      0.003216
     -8.45744     -6.26096     -4.76250         0.035321     -0.000795     -0.001520
     -8.96696     -2.31283     -4.58542        -0.039624     -0.000973      0.003189
     -8.94837    -11.06971     -4.59629        -0.031608     -0.001644      0.004582
    -13.20431     -4.35668     -2.34995         0.020714     -0.000395     -0.002673
     -4.46362     -4.35738     -2.35053         0.011165      0.007968      0.003533
    -12.96079     -4.21641     -6.99738        -0.011486     -0.010776     -0.005165
     -4.22010     -4.21710     -6.99796        -0.013119     -0.006719     -0.003611
     -6.61232      2.21369     -4.66120         0.001151     -0.006640     -0.015363
     -6.59373     -6.54319     -4.67207         0.000221      0.006978     -0.005123
    -10.83068     -2.03059     -4.67584         0.005113      0.001391      0.002830
    -10.81209    -10.78748     -4.68671        -0.006288      0.001405      0.002207
     -6.63777      6.61918     -0.00900        -0.028784      0.552453      0.631097
     -6.61927     -2.12419     -0.00513        -0.004635     -0.001962      0.004938
    -10.80514     -6.44960     -9.34279        -0.001694     -0.004695     -0.002004
    -10.78655    -15.20649     -9.35365         0.009916     -0.002002     -0.003749
     -4.24132     -8.62627     -7.01484         0.001246      0.001732      0.000766
    -12.98201     -8.62557     -7.01425        -0.014362     -0.007176     -0.011929
     -4.44239      0.05179     -2.33366         0.000888     -0.001359     -0.002856
    -13.18308      0.05248     -2.33308         0.000023      0.006566      0.005428
    -14.80249     -5.95561     -9.24799        -0.004460     -0.015033     -0.003218
     -6.06180     -5.95631     -9.24857        -0.002907     -0.011751     -0.000188
    -11.36261     -2.61748     -0.09934         0.005761      0.005235      0.008807
     -2.62192     -2.61818     -0.09992         0.003022      0.002400      0.004245
    -14.83553     -2.51958     -4.73216        -0.003324      0.002175     -0.008320
     -6.09484     -2.52028     -4.73274        -0.002612      0.003065     -0.005572
    -11.32957     -6.05351     -4.61517         0.003249     -0.003410     -0.003219
     -2.58888     -6.05421     -4.61575         0.002336     -0.001598     -0.002381
     -8.72353     -4.22334     -7.00906         0.004623      0.003706      0.001889
     -8.70493    -12.98023     -7.01993         0.001577     -0.000644     -0.000475
     -8.67053      0.05888     -2.32696         0.002009      0.001382     -0.000760
     -8.65194     -8.69800     -2.33782         0.002287      0.007505      0.005107
     -8.71947      4.40645     -2.32798        -0.016797     -0.012434     -0.011237
     -8.70088     -4.35044     -2.33885        -0.001526     -0.001473     -0.000342
     -8.77247      0.12422     -7.01009         0.013737     -0.010735     -0.013657
     -8.75387     -8.63267     -7.02096        -0.004370     -0.001653      0.000159
 -----------------------------------------------------------------------------------
    total drift:                               -0.004049      0.003025      0.005387
```

## Frequencies at the wave vectors that the supercell holds, in THz

(0.500, 0.500, 0.500): 1.05 1.05 1.17 1.18 1.20 1.29 1.32 1.32 1.36 1.38 1.41 1.47 1.50 1.50 1.58 1.61 1.62 1.63 1.68 1.69 1.74 1.75 2.00 2.04 2.17 2.23 2.24 2.30 2.33 2.34 2.38 2.43 2.52 2.53 2.55 2.66 2.81 2.86 2.90 2.91 3.17 3.20 3.25 3.34 3.38 3.41 3.44 3.48 3.58 3.60 3.87 3.88 4.02 4.06 5.79 5.84 6.42 6.43 6.83 6.85 6.89 6.93 7.31 7.31 7.64 7.67 7.74 7.78 8.20 8.21 8.26 8.27 8.53 8.56 8.64 8.67 9.36 9.36 9.88 9.94 21.10 21.14 21.39 21.40 21.48 21.53 21.58 21.60 22.00 22.00 22.08 22.10 22.16 22.18 22.68 22.69

Further known sources of error: the phonons' missing dipole–dipole term.
